# Excerpts of the magnetic runs: SrVPo3 (part 2 of 3)

These runs are our DFT code's, and start from VASP's structure. Unless another functional is named they are based on r²SCAN, with a Hubbard U where the polymorph has one.

The nominal charges in SrVPo3 are Sr +2, V +4 and Po -2.

On the structure relaxed in HSE06+D4, polymorph S27 (20 atoms, P1, 33.366 Å³ an atom). The gaps are between the points of a coarse k-mesh, and so are upper limits
method and order          E (eV)         gap (eV)  net moment (μB)  moments (μB)
HSE06+D4, lowest order    -228608.38656  0.807     6.0              V +2.63,+2.56,-2.61,+2.66
HSE06+D4, parallel spins  -228608.16309  0.828     12.0             V +2.63,+2.64,+2.68,+2.65

The lowest order's own cell after that relaxation, and its moments over 0.3 μB, polymorph S27
a =   6.7830   0.0270   0.0552  (Å; length 6.783)
b =  -0.2405   6.7791  -0.1268  (Å; length 6.785)
c =  -0.0320  -3.6386  14.5770  (Å; length 15.024)
element  fractional position   moment (μB)
V        0.7951 0.6517 0.2863  +2.63
V        0.8122 0.6556 0.4890  +2.56
V        0.5079 0.9510 0.4969  -2.61
V        0.7047 0.7960 0.6893  +2.66

Starting structure, polymorph S29, from a relaxation in r²SCAN+rVV10 that didn't meet its tolerances
atoms  volume (Å³ an atom)
60     32.648

Our DFT code, linear response in r²SCAN+U, polymorph S29, in a first state, with U in = V 4.0 eV, cell repeated 1×1×1
Crystal: 60 atoms, lattice volume = 1958.875 Å³
V (atom 0 and its equivalents): n₀ = 3.6967, χ₀ = -0.2926 eV⁻¹, χ = -0.1339 eV⁻¹, U = 4.067 eV
V (atom 1 and its equivalents): n₀ = 3.6817, χ₀ = -0.3734 eV⁻¹, χ = -0.1517 eV⁻¹, U = 3.948 eV
V (atom 2 and its equivalents): n₀ = 3.6807, χ₀ = -0.3261 eV⁻¹, χ = -0.1424 eV⁻¹, U = 3.974 eV
V (atom 3 and its equivalents): n₀ = 3.6156, χ₀ = -0.3993 eV⁻¹, χ = -0.1515 eV⁻¹, U = 4.107 eV
V (atom 4 and its equivalents): n₀ = 3.6393, χ₀ = -0.2937 eV⁻¹, χ = -0.1337 eV⁻¹, U = 4.085 eV
V (atom 5 and its equivalents): n₀ = 3.7194, χ₀ = -0.3499 eV⁻¹, χ = -0.1424 eV⁻¹, U = 4.176 eV
V (atom 6 and its equivalents): n₀ = 3.6305, χ₀ = -0.3768 eV⁻¹, χ = -0.1512 eV⁻¹, U = 3.992 eV
V (atom 7 and its equivalents): n₀ = 3.6287, χ₀ = -0.3811 eV⁻¹, χ = -0.1519 eV⁻¹, U = 3.992 eV
(the other sites' lines are left out, though they count in each element's mean)

Our DFT code, linear response in r²SCAN+U, polymorph S29, in the lowest state of the search below, with U in = V 4.05 eV, cell repeated 1×1×1
Crystal: 60 atoms, lattice volume = 1958.875 Å³
V (atom 0 and its equivalents): n₀ = 3.6944, χ₀ = -0.2909 eV⁻¹, χ = -0.1353 eV⁻¹, U = 3.972 eV
V (atom 1 and its equivalents): n₀ = 3.6777, χ₀ = -0.3839 eV⁻¹, χ = -0.1523 eV⁻¹, U = 4.000 eV
V (atom 2 and its equivalents): n₀ = 3.6735, χ₀ = -0.3259 eV⁻¹, χ = -0.1447 eV⁻¹, U = 3.861 eV
V (atom 3 and its equivalents): n₀ = 3.6115, χ₀ = -0.3944 eV⁻¹, χ = -0.1523 eV⁻¹, U = 4.041 eV
V (atom 4 and its equivalents): n₀ = 3.6352, χ₀ = -0.2911 eV⁻¹, χ = -0.1345 eV⁻¹, U = 4.015 eV
V (atom 5 and its equivalents): n₀ = 3.7162, χ₀ = -0.3563 eV⁻¹, χ = -0.1433 eV⁻¹, U = 4.183 eV
V (atom 6 and its equivalents): n₀ = 3.6249, χ₀ = -0.3789 eV⁻¹, χ = -0.1512 eV⁻¹, U = 4.007 eV
V (atom 7 and its equivalents): n₀ = 3.6259, χ₀ = -0.3793 eV⁻¹, χ = -0.1539 eV⁻¹, U = 3.891 eV
(the other sites' lines are left out, though they count in each element's mean)



Occupation-matrix control in r²SCAN+U, polymorph S29, V with 1 electrons: 5 of 5 starts converged (the shell has 5 high-spin fillings), and the lowest 5 are listed
start            above lowest (eV an ion)  gap (eV)  moments (μB)
↑ z2, ↓ none     0.0000                    0.00      V |m| 2.39 to 2.73 Po |m| 0.01 to 0.27
↑ xy, ↓ none     0.0311                    0.04      V |m| 2.38 to 2.74 Po |m| 0.01 to 0.26
↑ x2-y2, ↓ none  0.0311                    0.04      V |m| 2.38 to 2.74 Po |m| 0.01 to 0.26
↑ xz, ↓ none     0.0357                    0.03      V |m| 2.29 to 2.74 Po |m| 0.01 to 0.28
↑ yz, ↓ none     0.0793                    0.01      V |m| 0.83 to 2.73 Po |m| 0.01 to 0.28

The routes to the ground state at that U, polymorph S29. Each is named for its start, which the run is free to leave. The fillings tried have the nominal charge's count of electrons, or one within an electron of it. Where none of them beat the state that the search began with, an element's lowest filling is that state's
route                          E (eV)         gap (eV)  moments (μB)
lowest of all                  -686253.78435  0.082     V |m| 2.34 to 2.71 Po |m| 0.01 to 0.20
each element's lowest filling  -686252.26026  0.035     V |m| 2.38 to 2.74 Po |m| 0.01 to 0.26
Our code's search              -686253.78435  0.082     V |m| 2.34 to 2.71 Po |m| 0.01 to 0.20
U-ramping                      not converged            none

Unlike fillings after relaxation of the cell and atoms in r²SCAN+U+D4, polymorph S29. The spin orders are calculated on filling 1
state                      atoms  volume (Å³ an atom)  space group  E (eV)         gap (eV)  moments (μB)
filling 1 (stopped short)  60     34.454               P1           -686286.3153   0.0       V |m| 2.70 to 2.83 Po |m| 0.00 to 0.23
filling 2 (stopped short)  60     32.648               P1           -686276.15823  0.051     V |m| 2.30 to 2.73 Po |m| 0.01 to 0.27

The primitive cell to which the supercells and wavevectors below refer, and its spins, polymorph S29
a =   9.4994  -0.0400   0.0571  (Å; length 9.500)
b =   4.4719  13.6212  -0.0498  (Å; length 14.337)
c =   0.1033  -0.0195  15.9553  (Å; length 15.956)
element  fractional position   moment (μB)
V        0.5161 0.9904 0.6223  +2.75
V        0.3390 0.2267 0.5951  +2.70
V        0.7731 0.0135 0.4169  +2.78
V        0.5987 0.3144 0.4168  +2.77
V        0.6213 0.5066 0.5938  +2.76
V        0.9024 0.1856 0.6037  +2.80
V        0.0206 0.3601 0.4238  +2.77
V        0.8987 0.6631 0.4190  +2.79
V        0.1175 0.8532 0.5877  +2.80
V        0.8314 0.7931 0.6364  +2.83
V        0.3724 0.6579 0.4013  +2.75
V        0.2127 0.0222 0.4163  +2.79

Collinear spin orders in r²SCAN+U, polymorph S29: the lowest 14 of 26, each against parallel spins in its own supercell (rows of the matrix on the primitive cell)
supercell    spins         above parallel (meV a primitive cell)  gap (eV)
100/010/001  uuuuuuuuuduu  -64.375                                0.00
100/010/001  uuuuduuuuduu  -31.990                                0.00
100/010/001  udududduuddu  -8.101                                 0.00
100/010/001  udddddduduud  -4.693                                 0.00
100/010/001  udududddduuu  20.920                                 0.00
100/010/001  uduudduuuddu  27.089                                 0.00
100/010/001  udddduududdu  28.514                                 0.00
100/010/001  udduuduuuduu  29.517                                 0.00
100/010/001  udduududdudd  42.631                                 0.00
100/010/001  uuddduduuddu  52.419                                 0.00
100/010/001  uddduuduuddd  53.036                                 0.00
100/010/001  uuuuduuudddd  58.472                                 0.00
100/010/001  uuddduuududu  59.045                                 0.00
100/010/001  uuddduddudud  65.644                                 0.00

The order that is called the lowest from here on, polymorph S29
uuuuuuuuuduu in 100/010/001

Orders of polymorph S29 that are left out of that ranking and of the fit
supercell    spins         above parallel (meV a primitive cell)  why
100/010/001  uddudududuuu  47.407                                 A shell's filling changed, in it or in its cell's parallel start.
100/010/001  uudduuuudduu  -59.366                                A shell's filling changed, in it or in its cell's parallel start.
100/010/001  uudduuduuudd  106.327                                A shell's filling changed, in it or in its cell's parallel start.
100/010/001  ududduuduuud  83.533                                 A shell's filling changed, in it or in its cell's parallel start.
100/010/001  udduduuuudud  -3.481                                 A shell's filling changed, in it or in its cell's parallel start.
100/010/001  ududddduuuuu  -62.005                                A shell's filling changed, in it or in its cell's parallel start.
100/010/001  udduduuduudd  50.399                                 A shell's filling changed, in it or in its cell's parallel start.
100/010/001  uuuuuudddudu  27.312                                 A shell's filling changed, in it or in its cell's parallel start.
100/010/001  ududdddduddu  -96.603                                A shell's filling changed, in it or in its cell's parallel start.
100/010/001  ududdudduddu  -63.240                                A shell's filling changed, in it or in its cell's parallel start.
100/010/001  uduuduuuuduu  3.186                                  A shell's filling changed, in it or in its cell's parallel start.
100/010/001  uddddddduddd  -91.124                                A shell's filling changed, in it or in its cell's parallel start.

Heisenberg fit, E = −Σ J s·s′ over pairs of unit spins within 13.25 Å, polymorph S29: 26 orders, rms energy 77.158 meV, rms miss of an order that is left out 18.307 meV
pair  distance (Å)  pairs a cell  J (meV)         error (meV)
V–V   3.18–3.32     2             -15.120         1.641
V–V   3.44–3.44     1             -11.587         2.990
V–V   3.89–3.99     3             2.371           1.403
V–V   4.10–4.29     12            4.163           0.670
V–V   4.31–4.48     5             6.343           1.145
V–V   4.52–4.65     6             -1.528          1.101
V–V   4.74–4.82     5             -0.591          0.972
V–V   4.97–5.14     4             1.421           1.015
V–V   5.20–5.33     4             3.156           1.147
V–V   5.46–5.65     3             2.747           1.294
V–V   5.74–5.93     4             -0.374          0.829
V–V   6.04–6.19     4             not determined
V–V   6.33–6.51     7             not determined
V–V   6.57–6.76     7             not determined
V–V   6.79–6.99     5             not determined
V–V   7.01–7.14     2             not determined
V–V   7.22–7.38     6             not determined
V–V   7.45–7.54     6             not determined
V–V   7.68–7.85     10            not determined
V–V   7.94–8.14     7             not determined
V–V   8.20–8.38     4             not determined
V–V   8.51–8.66     8             not determined
V–V   8.74–8.93     8             not determined
V–V   8.98–9.18     5             not determined
V–V   9.24–9.43     6             not determined
V–V   9.48–9.67     18            not determined
V–V   9.69–9.83     6             not determined
V–V   9.90–10.05    9             not determined
V–V   10.10–10.28   11            not determined
V–V   10.32–10.48   6             not determined
V–V   10.52–10.66   9             not determined
V–V   10.72–10.91   7             not determined
V–V   10.93–11.07   7             not determined
V–V   11.17–11.36   7             not determined
V–V   11.47–11.61   5             not determined
V–V   11.68–11.88   12            not determined
V–V   11.94–12.13   8             not determined
V–V   12.17–12.35   8             not determined
V–V   12.39–12.59   11            not determined
V–V   12.59–12.76   7             not determined
V–V   12.80–13.00   13            not determined
V–V   13.02–13.22   11            not determined




Classical Monte Carlo on the fitted couplings, without anisotropy, polymorph S29. Those that aren't determined keep the damped fit's own values. The order parameter m is the root of the spins' share in their strongest wavevector, and the other columns are the largest cell's. χ is from the net moment's mean square with nothing subtracted, so in a cell with a net moment it grows with the cell
T (K)  m, 384 spins  m, 1152 spins  m, 4320 spins  C (k_B a spin)  χ (μB/T a spin)  net moment / saturation  wavevector
4.6    0.549         0.477          0.427          1.16            19.7             0.109                    0 0 0.333
5.68   0.562         0.466          0.347          1.12            26.8             0.138                    0 0 0.333
7.54   0.522         0.449          0.351          1.21            31.9             0.177                    0 0 0.333
10     0.482         0.399          0.308          1.15            15.4             0.140                    0 0 0.167
12.4   0.458         0.379          0.252          1.09            5.03             0.086                    0 0 0.333
16.4   0.440         0.331          0.224          0.99            4.28             0.090                    0 0 0.333
20.3   0.420         0.300          0.197          1.11            2.61             0.079                    0 0 0.167
26.9   0.399         0.272          0.159          0.99            0.81             0.050                    0 0.167 0.333
35.8   0.353         0.231          0.129          1.08            0.334            0.037                    0 0.5 0.333

Peaks in that Monte Carlo, polymorph S29
spins  peak of m's variance (K)  maximum of smoothed C (K)  its height (k_B a spin)
384    8.54                      8.69                       1.22
1152   11.4                      21.8                       1.20
4320   14.34                     5.68                       1.16
peak of m's variance for 8 sets of couplings drawn from the fit's errors, each cooled through half as many temperatures, 384 spins (K): 9.74, 13.11, 5.93, 6.88, 6.34, 20.26, 5.64, 13.26
their standard deviation (K): 5.13
m at the lowest temperature (2 K), from the smallest cell to the largest: 0.612, 0.555, 0.456
the largest cell's strongest wavevector at the 23 temperatures below the peak: 0 0 0.333 at 15; 0 0 0.167 at 4; 0.1 0 0.167 at 2; 0.1 0 0.667 at 1; others at 1
its highest m there: 0.456, too low to establish an order with one wavevector

The lowest order after its own relaxation in r²SCAN+U+D4, polymorph S29
state                         atoms  volume (Å³ an atom)  space group  E (eV)         gap (eV)  moments (μB)
lowest order (stopped short)  60     34.454               P1           -686286.37092  0.0       V |m| 2.70 to 2.80 Po |m| 0.00 to 0.22


Our DFT code, the lowest of the runs with spin–orbit coupling, polymorph S29. Fully relativistic potentials give this energy a zero of its own.
  R²SCAN+U gives a shell that isn't half full too little orbital moment, in an f shell by several times, so its orbital and total
  moments here are unreliable
Magnetization: |M| = 28.9449 μB,  M = (-0.0767, +0.0258, +28.9447) μB
E sigma→0 (E₀):  -683981.985098 eV
--- Hubbard shell moments (per corrected site; Tr N in electrons; μ in μ_B) ---
  shell 0 (V): Tr N=3.5580  μ_S=(+0.0016, +0.0006, +3.0516)  μ_L=(-0.0082, -0.0012, +0.0210)  μ=(-0.0065, -0.0006, +3.0725)
  shell 1 (V): Tr N=3.4713  μ_S=(+0.0012, -0.0009, +2.9834)  μ_L=(+0.0009, +0.0090, -0.0059)  μ=(+0.0021, +0.0080, +2.9775)
  shell 2 (V): Tr N=3.5049  μ_S=(-0.0005, -0.0002, +3.0560)  μ_L=(-0.0069, -0.0036, -0.0087)  μ=(-0.0074, -0.0037, +3.0473)
  shell 3 (V): Tr N=3.4664  μ_S=(+0.0003, -0.0007, +3.0460)  μ_L=(-0.0018, +0.0019, -0.0123)  μ=(-0.0015, +0.0012, +3.0337)
  shell 4 (V): Tr N=3.4344  μ_S=(+0.0001, +0.0036, +2.9983)  μ_L=(-0.0275, +0.0084, -0.0347)  μ=(-0.0274, +0.0120, +2.9636)
  (the other shells' lines are left out)





Starting structure, polymorph S3, from a relaxation in r²SCAN+rVV10 that didn't meet its tolerances
atoms  volume (Å³ an atom)
20     33.421

Our DFT code, linear response in r²SCAN+U, polymorph S3, in a first state, with U in = V 4.0 eV, cell repeated 1×1×1
Crystal: 20 atoms, lattice volume = 668.422 Å³
V (atom 0 and its equivalents): n₀ = 3.6932, χ₀ = -0.3859 eV⁻¹, χ = -0.1452 eV⁻¹, U = 4.297 eV
V (atom 1 and its equivalents): n₀ = 3.8436, χ₀ = -0.3584 eV⁻¹, χ = -0.1383 eV⁻¹, U = 4.436 eV
V (atom 2 and its equivalents): n₀ = 3.8360, χ₀ = -0.3792 eV⁻¹, χ = -0.1389 eV⁻¹, U = 4.565 eV
V (atom 3 and its equivalents): n₀ = 3.6992, χ₀ = -0.3747 eV⁻¹, χ = -0.1441 eV⁻¹, U = 4.268 eV

Our DFT code, linear response in r²SCAN+U, polymorph S3, in the lowest state of the search below, with U in = V 4.39 eV, cell repeated 1×1×1
Crystal: 20 atoms, lattice volume = 668.422 Å³
V (atom 0 and its equivalents): n₀ = 3.8246, χ₀ = -0.3157 eV⁻¹, χ = -0.1339 eV⁻¹, U = 4.292 eV
V (atom 1 and its equivalents): n₀ = 3.8265, χ₀ = -0.3245 eV⁻¹, χ = -0.1351 eV⁻¹, U = 4.311 eV
V (atom 2 and its equivalents): n₀ = 3.6771, χ₀ = -0.3581 eV⁻¹, χ = -0.1411 eV⁻¹, U = 4.293 eV
V (atom 3 and its equivalents): n₀ = 3.6840, χ₀ = -0.3531 eV⁻¹, χ = -0.1409 eV⁻¹, U = 4.265 eV



Occupation-matrix control in r²SCAN+U, polymorph S3, V with 1 electrons: 5 of 5 starts converged (the shell has 5 high-spin fillings), and the lowest 5 are listed
start            above lowest (eV an ion)  gap (eV)  moments (μB)
↑ xy, ↓ none     0.0000                    0.00      V |m| 2.55 to 2.76 Po |m| 0.00 to 0.12
↑ yz, ↓ none     0.0013                    0.00      V |m| 2.54 to 2.76 Po |m| 0.00 to 0.11
↑ x2-y2, ↓ none  0.0222                    0.00      V |m| 2.52 to 2.75 Po |m| 0.04 to 0.14
↑ xz, ↓ none     0.0224                    0.00      V |m| 2.53 to 2.75 Po |m| 0.03 to 0.12
↑ z2, ↓ none     0.1110                    0.00      V |m| 2.52 to 2.59 Po |m| 0.05 to 0.19

The routes to the ground state at that U, polymorph S3. Each is named for its start, which the run is free to leave. The fillings tried have the nominal charge's count of electrons, or one within an electron of it. Where none of them beat the state that the search began with, an element's lowest filling is that state's
route                          E (eV)         gap (eV)  moments (μB)
lowest of all                  -228750.91223  0.0       V -2.71,+2.76,-2.51,+2.52 Po |m| 0.00 to 0.12
each element's lowest filling  -228750.69292  0.0       V +2.75,+2.76,+2.55,+2.55 Po |m| 0.00 to 0.12
Our code's search              -228750.91223  0.0       V -2.71,+2.76,-2.51,+2.52 Po |m| 0.00 to 0.12
U-ramping                      not converged            none

Unlike fillings after relaxation of the cell and atoms in r²SCAN+U+D4, polymorph S3. The spin orders are calculated on filling 1
state                      atoms  volume (Å³ an atom)  space group  E (eV)         gap (eV)  moments (μB)
filling 1                  20     34.768               P1           -228762.32536  0.0       V +2.85,+2.84,+2.79,+2.79
filling 2 (stopped short)  20     33.421               P1           -228758.47008  0.0       V +2.51,+2.51,+2.75,+2.57 Po |m| 0.03 to 0.14

The primitive cell to which the supercells and wavevectors below refer, and its spins, polymorph S3
a =   7.8795  -0.0370  -0.6002  (Å; length 7.902)
b =   0.0438   6.9022  -0.0460  (Å; length 6.902)
c =  -0.2741  -0.0382  12.8063  (Å; length 12.809)
element  fractional position   moment (μB)
V        0.0000 0.2496 0.4993  +2.85
V        0.4947 0.0008 0.4955  +2.84
V        1.0000 0.7507 0.4993  +2.79
V        0.5050 0.4995 0.5052  +2.79


The order that is called the lowest from here on, polymorph S3
uduududd in 100/020/001
By total energy a primitive cell, a run in another supercell lies below it, because the two supercells' parallel starts differ by more than its lead over that run. That can come from their k-meshes, or from a parallel start trapped in a higher state, which would flatter its supercell's orders, so this order may not be the lowest.







The lowest order after its own relaxation in r²SCAN+U+D4, polymorph S3. A supercell has its own k-mesh, so this energy doesn't compare with the primitive cell's
state         atoms  volume (Å³ an atom)  space group  E (eV)         gap (eV)  moments (μB)
lowest order  40     34.76                P1           -457524.65355  1.054     V +2.81,-2.81,+2.79,+2.79,-2.81,+2.81,-2.79,-2.79


Our DFT code, the lowest of the runs with spin–orbit coupling, polymorph S3. Fully relativistic potentials give this energy a zero of its own.
  R²SCAN+U gives a shell that isn't half full too little orbital moment, in an f shell by several times, so its orbital and total
  moments here are unreliable
Magnetization: |M| = 0.0000 μB,  M = (-0.0000, +0.0000, -0.0000) μB
E sigma→0 (E₀):  -455988.580180 eV
--- Hubbard shell moments (per corrected site; Tr N in electrons; μ in μ_B) ---
  shell 0 (V): Tr N=3.5745  μ_S=(+3.0584, -0.2070, -0.0496)  μ_L=(+0.0136, -0.0059, +0.0151)  μ=(+3.0721, -0.2129, -0.0345)
  shell 1 (V): Tr N=3.5572  μ_S=(-3.0582, +0.2062, +0.0493)  μ_L=(-0.0087, +0.0029, -0.0126)  μ=(-3.0670, +0.2091, +0.0367)
  shell 2 (V): Tr N=3.5576  μ_S=(+3.0609, -0.2055, -0.0505)  μ_L=(+0.0078, +0.0011, +0.0125)  μ=(+3.0688, -0.2044, -0.0381)
  shell 3 (V): Tr N=3.5435  μ_S=(+3.0618, -0.2064, -0.0494)  μ_L=(+0.0050, -0.0019, +0.0095)  μ=(+3.0669, -0.2083, -0.0399)
  shell 4 (V): Tr N=3.5745  μ_S=(-3.0584, +0.2070, +0.0496)  μ_L=(-0.0136, +0.0059, -0.0151)  μ=(-3.0721, +0.2129, +0.0345)
  (the other shells' lines are left out)



Our DFT code, high-frequency dielectric response in HSE06, polymorph S3
The run had next to no gap, or gave an implausible tensor, so it sets no share of exact exchange, and the final method is HSE06+D4.



Starting structure, polymorph S40, from a relaxation in r²SCAN+rVV10 that didn't meet its tolerances
atoms  volume (Å³ an atom)
60     32.687

Our DFT code, linear response in r²SCAN+U, polymorph S40, in a first state, with U in = V 4.0 eV, cell repeated 1×1×1
Crystal: 60 atoms, lattice volume = 1961.200 Å³
V (atom 0 and its equivalents): n₀ = 3.6972, χ₀ = -0.2980 eV⁻¹, χ = -0.1350 eV⁻¹, U = 4.055 eV
V (atom 1 and its equivalents): n₀ = 3.7211, χ₀ = -0.3282 eV⁻¹, χ = -0.1379 eV⁻¹, U = 4.212 eV
V (atom 2 and its equivalents): n₀ = 3.6889, χ₀ = -0.3329 eV⁻¹, χ = -0.1455 eV⁻¹, U = 3.889 eV
V (atom 3 and its equivalents): n₀ = 3.5577, χ₀ = -0.3235 eV⁻¹, χ = -0.1422 eV⁻¹, U = 3.959 eV
V (atom 4 and its equivalents): n₀ = 3.6421, χ₀ = -0.3846 eV⁻¹, χ = -0.1472 eV⁻¹, U = 4.201 eV
V (atom 5 and its equivalents): n₀ = 3.6379, χ₀ = -0.3683 eV⁻¹, χ = -0.1450 eV⁻¹, U = 4.184 eV
V (atom 6 and its equivalents): n₀ = 3.6041, χ₀ = -0.3538 eV⁻¹, χ = -0.1454 eV⁻¹, U = 4.051 eV
V (atom 7 and its equivalents): n₀ = 3.6801, χ₀ = -0.3160 eV⁻¹, χ = -0.1429 eV⁻¹, U = 3.856 eV
(the other sites' lines are left out, though they count in each element's mean)

Our DFT code, linear response in r²SCAN+U, polymorph S40, in the lowest state of the search below, with U in = V 4.03 eV, cell repeated 1×1×1
Crystal: 60 atoms, lattice volume = 1961.200 Å³
V (atom 0 and its equivalents): n₀ = 3.6837, χ₀ = -0.2855 eV⁻¹, χ = -0.1327 eV⁻¹, U = 4.038 eV
V (atom 1 and its equivalents): n₀ = 3.7164, χ₀ = -0.3210 eV⁻¹, χ = -0.1368 eV⁻¹, U = 4.202 eV
V (atom 2 and its equivalents): n₀ = 3.7211, χ₀ = -0.2983 eV⁻¹, χ = -0.1397 eV⁻¹, U = 3.839 eV
V (atom 3 and its equivalents): n₀ = 3.5550, χ₀ = -0.3250 eV⁻¹, χ = -0.1427 eV⁻¹, U = 3.951 eV
V (atom 4 and its equivalents): n₀ = 3.6373, χ₀ = -0.3806 eV⁻¹, χ = -0.1467 eV⁻¹, U = 4.197 eV
V (atom 5 and its equivalents): n₀ = 3.6427, χ₀ = -0.3701 eV⁻¹, χ = -0.1450 eV⁻¹, U = 4.196 eV
V (atom 6 and its equivalents): n₀ = 3.5533, χ₀ = -0.3623 eV⁻¹, χ = -0.1484 eV⁻¹, U = 3.980 eV
V (atom 7 and its equivalents): n₀ = 3.7341, χ₀ = -0.3103 eV⁻¹, χ = -0.1436 eV⁻¹, U = 3.776 eV
(the other sites' lines are left out, though they count in each element's mean)



Occupation-matrix control in r²SCAN+U, polymorph S40, V with 1 electrons: 5 of 5 starts converged (the shell has 5 high-spin fillings), and the lowest 5 are listed
start            above lowest (eV an ion)  gap (eV)  moments (μB)
↑ xz, ↓ none     0.0000                    0.03      V |m| 2.48 to 2.74 Po |m| 0.00 to 0.23
↑ yz, ↓ none     0.0000                    0.02      V |m| 2.48 to 2.74 Po |m| 0.00 to 0.23
↑ z2, ↓ none     0.0011                    0.04      V |m| 2.48 to 2.73 Po |m| 0.00 to 0.30
↑ xy, ↓ none     0.0069                    0.00      V |m| 2.50 to 2.69 Po |m| 0.01 to 0.25
↑ x2-y2, ↓ none  0.0368                    0.03      V |m| 2.51 to 2.70 Po |m| 0.00 to 0.29

The routes to the ground state at that U, polymorph S40. Each is named for its start, which the run is free to leave. The fillings tried have the nominal charge's count of electrons, or one within an electron of it. Where none of them beat the state that the search began with, an element's lowest filling is that state's
route                          E (eV)         gap (eV)  moments (μB)
lowest of all                  -686256.02183  0.0       V |m| 2.45 to 2.76 Po |m| 0.00 to 0.13
each element's lowest filling  -686255.25954  0.025     V |m| 2.48 to 2.74 Po |m| 0.01 to 0.23
Our code's search              -686256.02183  0.0       V |m| 2.45 to 2.76 Po |m| 0.00 to 0.13
U-ramping                      not converged            none

Unlike fillings after relaxation of the cell and atoms in r²SCAN+U+D4, polymorph S40. The spin orders are calculated on filling 2
state                      atoms  volume (Å³ an atom)  space group  E (eV)         gap (eV)  moments (μB)
filling 1 (stopped short)  60     32.687               P1           -686278.97667  0.0       V |m| 2.49 to 2.78 Po |m| 0.00 to 0.22
filling 2 (stopped short)  60     34.327               P1           -686282.81621  0.023     V |m| 2.55 to 2.82 Po |m| 0.01 to 0.30

The primitive cell to which the supercells and wavevectors below refer, and its spins, polymorph S40
a =   9.6472  -0.0041   0.0007  (Å; length 9.647)
b =  -4.5478  13.7768  -0.0143  (Å; length 14.508)
c =  -0.0716  -0.2466  15.4990  (Å; length 15.501)
element  fractional position   moment (μB)
V        0.0380 0.8882 0.5756  +2.76
V        0.8790 0.0623 0.5800  +2.76
V        0.2581 0.7728 0.3809  +2.75
V        0.5485 0.3158 0.4054  +2.62
V        0.7504 0.3894 0.5744  +2.68
V        0.3940 0.4067 0.5801  +2.68
V        0.9584 0.1908 0.4078  +2.66
V        0.2129 0.5716 0.4181  +2.82
V        0.4316 0.7169 0.5775  +2.71
V        0.1127 0.6978 0.5582  +2.71
V        0.6313 0.5303 0.4095  +2.76
V        0.8269 0.9105 0.4097  +2.55
